# Field gradients at the nuclei: BaTi4Ge8, polymorph S1 (part 1 of 2)

BaTi4Ge8 is treated as an alloy, with no charges.

A nucleus with a spin above 1/2 isn't spherical, so its energy depends on its direction in the gradient of the electric field at its site. That gradient is a traceless tensor, zero at a cubic site, and comes mostly from the atom's own p and d electrons close to the nucleus. It is therefore a sensitive mark of how a site is bonded. Its principal values are ordered so that |Vxx| ≤ |Vyy| ≤ |Vzz|, and it is described by Vzz and the asymmetry η = |Vxx − Vyy|/|Vzz|. The sign of Vzz means little where η is near 1.

VASP finds the tensor from the all-electron density that the PAW method rebuilds inside each atom. The structures are held as they were relaxed in r²SCAN+rVV10, and the dispersion term, which hardly touches the density, is left out here. Each run is made in r²SCAN and again in LAK, a meta-GGA of another design, and the difference is the error bar. Each functional has its own zero of total energy, so the two energies can't be compared. The bar shows how far a value hangs on the functional, and leaves out the error of the structure, vibrations and spin–orbit coupling. Like atoms' values are averaged. A gradient under 0.005×10²¹ V/m² is within the numerical noise, and gets no η or coupling.

The coupling C_Q = eQVzz/h sets the levels of H = h C_Q [3Iz² − I(I + 1) + η(Ix² − Iy²)]/(4I(2I − 1)), whose transitions in no magnetic field are the lines of quadrupole resonance. Nuclear constants, which are inputs: ⁴⁹Ti, spin 7/2, Q = 247 mb; ⁷³Ge, spin 9/2, Q = -196 mb; ¹³⁷Ba, spin 3/2, Q = 236 mb.

Polymorph S1 has the space group Amm2 and 26 atoms in its cell. Taken as metals: BaTi4Ge8, TiGe2, Ti5Ge4.

For reference, TiGe2, BaGe2 and Ti5Ge4 are relaxed in the same way and put through the same calculation. They made up the lowest mixture of competing phases at 0 K in the learned potential of the structure search. DFT may favour another mixture, so a sample that split could hold other phases, with other spectra.

## BaTi4Ge8, polymorph S1

Within 0.02 Å its space group is Amm2, and its cell of 26 atoms has these vectors in Å, which fix x, y and z: a₁ = (0.0000, -3.6734, 0.0000); a₂ = (7.2434, 0.0000, 0.0000); a₃ = (0.0000, 1.8367, 18.0407). Each atom's number in VASP's tables for this cell (a supercell has its own), its site and its fractional coordinates are:

```
  1 Ti1   0.64115 0.50000 0.28230
  2 Ti2   0.44564 0.74799 0.89128
  3 Ti3   0.89233 0.50000 0.78466
  4 Ti4   0.02617 0.75080 0.05233
  5 Ti5   0.63932 0.00000 0.27863
  6 Ti2   0.44564 0.25201 0.89128
  7 Ti6   0.88623 0.00000 0.77246
  8 Ti4   0.02617 0.24920 0.05233
  9 Ge1   0.16343 0.75362 0.32687
 10 Ge2   0.96182 0.50000 0.92364
 11 Ge3   0.82699 0.68722 0.65398
 12 Ge4   0.70876 0.82157 0.41751
 13 Ge5   0.37312 0.74641 0.74625
 14 Ge6   0.50965 0.50000 0.01930
 15 Ge7   0.08502 0.50000 0.17004
 16 Ge8   0.58371 0.75002 0.16743
 17 Ge1   0.16343 0.24638 0.32687
 18 Ge9   0.95726 0.00000 0.91452
 19 Ge3   0.82699 0.31279 0.65398
 20 Ge4   0.70876 0.17843 0.41751
 21 Ge5   0.37312 0.25359 0.74625
 22 Ge10  0.50692 0.00000 0.01383
 23 Ge11  0.08397 0.00000 0.16794
 24 Ge8   0.58371 0.24998 0.16743
 25 Ba1   0.24909 0.50000 0.49818
 26 Ba2   0.28651 0.00000 0.57303
```

| Site | Atoms in the cell | Neighbours (within 1.2 times either atom's nearest, as they are or scaled by covalent radii, with no atom but hydrogen between; a cation among anions lists only those) |
| --- | --- | --- |
| Ti1 | 1 | 8 Ge at 2.72–2.75 Å; 4 Ti at 3.62–3.67 Å; 2 Ba at 4.31 Å |
| Ti2 | 2 | 7 Ge at 2.62–2.93 Å; 6 Ti at 3.21–3.44 Å |
| Ti3 | 1 | 7 Ge at 2.51–2.72 Å; 4 Ti at 3.21 Å |
| Ti4 | 2 | 10 Ge at 2.65–3.07 Å; 4 Ti at 3.44–3.63 Å |
| Ti5 | 1 | 10 Ge at 2.70–2.82 Å; 4 Ti at 3.62–3.67 Å |
| Ti6 | 1 | 5 Ge at 2.56–2.64 Å; 2 Ge at 3.11 Å; 4 Ti at 3.36 Å; 2 Ba at 4.04 Å |
| Ge1 | 2 | 2 Ge at 2.51 Å; 4 Ti at 2.70–2.72 Å; 1 Ba at 3.60 Å |
| Ge2 | 1 | 7 Ti at 2.51–2.95 Å; 2 Ge at 2.52 Å |
| Ge3 | 2 | 3 Ge at 2.52–2.71 Å; 1 Ti at 2.72 Å; 1 Ti at 3.11 Å; 2 Ba at 3.26 Å; 2 Ba at 3.62 Å |
| Ge4 | 2 | 3 Ge at 2.51–2.58 Å; 1 Ti at 2.82 Å; 4 Ba at 3.30–3.59 Å |
| Ge5 | 2 | 2 Ge at 2.52 Å; 5 Ti at 2.62–2.65 Å; 1 Ba at 3.62 Å |
| Ge6 | 1 | 2 Ge at 2.52 Å; 6 Ti at 2.65–2.93 Å |
| Ge7 | 1 | 4 Ge at 2.58 Å; 4 Ti at 2.73–2.79 Å |
| Ge8 | 2 | 4 Ge at 2.58 Å; 4 Ti at 2.70–2.77 Å |
| Ge9 | 1 | 5 Ti at 2.56–2.62 Å; 2 Ge at 2.57 Å; 2 Ti at 3.07 Å |
| Ge10 | 1 | 2 Ge at 2.57 Å; 6 Ti at 2.67–2.87 Å |
| Ge11 | 1 | 4 Ge at 2.58 Å; 4 Ti at 2.71–2.76 Å |
| Ba1 | 1 | 10 Ge at 3.30–3.62 Å; 4 Ba at 3.67–3.87 Å; 2 Ti at 4.31 Å |
| Ba2 | 1 | 10 Ge at 3.26–3.62 Å; 4 Ba at 3.67–3.87 Å; 2 Ti at 4.04 Å |

The main run is in r²SCAN, on a 11×6×3 mesh of k-points. Its settings, its last cycles and its gradients are:

```
ENCUT = 600
LASPH = True
EDIFF = 5.199999999999999e-06
ISMEAR = 0
SIGMA = 0.1
METAGGA = R2SCAN
LEFG = True

       N       E                     dE             d eps       ncg     rms          rms(c)
DAV:  17    -0.410940871597E+03    0.10798E-05   -0.89564E-05 33664   0.673E-02    0.167E-02
DAV:  18    -0.410940874691E+03   -0.30936E-05   -0.72802E-05 32992   0.622E-02    0.137E-02
DAV:  19    -0.410940869521E+03    0.51702E-05   -0.19521E-05 21952   0.554E-02
   1 F= -.41094087E+03 E0= -.41091674E+03  d E =-.482586E-01

Electric field gradients (V/A^2)
---------------------------------------------------------------------
 ion       V_xx      V_yy      V_zz      V_xy      V_xz      V_yz
---------------------------------------------------------------------
   1      -1.702    -4.796     6.498    -0.000     0.000     0.000
   2       0.363    -0.328    -0.034     0.000    -5.259    -0.001
   3      12.841    10.958   -23.798    -0.000    -0.000    -0.002
   4       0.616     4.696    -5.313    -0.000    -3.319    -0.001
   5      11.878     3.358   -15.236     0.000    -0.000    -0.001
   6       0.363    -0.328    -0.034    -0.000     5.259    -0.001
   7       4.752    -7.823     3.071     0.000    -0.000     0.000
   8       0.616     4.696    -5.313     0.000     3.319    -0.001
   9     -76.146    -4.504    80.650    -0.000    12.766     0.001
  10     -40.632    -3.931    44.562     0.000    -0.000     0.002
  11      25.331    46.941   -72.272    -0.000    72.699    -0.000
  12      22.513     7.674   -30.187    -0.000    67.474     0.001
  13     -54.237    15.480    38.757    -0.000    18.052     0.000
  14     -75.953   -16.493    92.446     0.000     0.000     0.000
  15      49.949    39.805   -89.754    -0.000    -0.000     0.001
  16      39.833    49.844   -89.676    -0.000    -4.973     0.000
  17     -76.146    -4.504    80.650     0.000   -12.766     0.001
  18     -51.103   -18.762    69.865    -0.000     0.000     0.001
  19      25.331    46.941   -72.272     0.000   -72.699    -0.000
  20      22.513     7.674   -30.187     0.000   -67.474     0.001
  21     -54.237    15.480    38.757     0.000   -18.052     0.000
  22     -79.537   -10.641    90.178    -0.000    -0.000     0.000
  23      57.547    40.683   -98.230    -0.000    -0.000    -0.000
  24      39.833    49.844   -89.676     0.000     4.973     0.000
  25      -9.494    82.845   -73.351     0.000     0.000     0.000
  26      17.392    57.530   -74.922    -0.000    -0.000    -0.000
```

For an error bar it is repeated in LAK, on a 11×6×3 mesh of k-points. Its settings, its last cycles and its gradients are:

```
ENCUT = 600
LASPH = True
EDIFF = 5.199999999999999e-06
ISMEAR = 0
SIGMA = 0.1
METAGGA = LAK
LEFG = True

       N       E                     dE             d eps       ncg     rms          rms(c)
DAV:  16     0.233388481228E+03    0.58709E-05   -0.15790E-04 36976   0.137E-01    0.135E-02
DAV:  17     0.233388576695E+03    0.95467E-04   -0.55154E-05 28816   0.714E-02    0.678E-03
DAV:  18     0.233388576048E+03   -0.64654E-06   -0.26053E-05 24832   0.643E-02
   1 F= 0.23338858E+03 E0= 0.23341224E+03  d E =-.473255E-01

Electric field gradients (V/A^2)
---------------------------------------------------------------------
 ion       V_xx      V_yy      V_zz      V_xy      V_xz      V_yz
---------------------------------------------------------------------
   1      -1.892    -5.672     7.564    -0.000     0.000     0.000
   2       0.289     0.117    -0.406     0.000    -5.231    -0.001
   3      12.948    10.721   -23.669    -0.000     0.000    -0.002
   4       0.695     4.919    -5.614    -0.000    -3.313    -0.001
   5      11.971     3.224   -15.194     0.000    -0.000    -0.001
   6       0.289     0.117    -0.406    -0.000     5.231    -0.001
   7       4.876    -7.396     2.521     0.000     0.000     0.000
   8       0.695     4.919    -5.614     0.000     3.313    -0.001
   9     -70.568    -2.669    73.236    -0.000     8.724     0.001
  10     -34.338    -4.391    38.729     0.000    -0.000     0.002
  11      28.862    49.505   -78.367    -0.000    72.660    -0.000
  12      24.236    11.537   -35.774    -0.000    69.596     0.001
  13     -50.345    15.040    35.305    -0.000    14.942     0.000
  14     -67.074   -14.572    81.646     0.000    -0.000    -0.000
  15      45.378    36.272   -81.651    -0.000    -0.000     0.001
  16      35.467    46.022   -81.489    -0.000    -4.757     0.001
  17     -70.568    -2.669    73.236     0.000    -8.724     0.001
  18     -45.100   -19.036    64.136    -0.000     0.000     0.001
  19      28.862    49.505   -78.367     0.000   -72.660    -0.000
  20      24.236    11.537   -35.774     0.000   -69.596     0.001
  21     -50.345    15.040    35.305     0.000   -14.942     0.000
  22     -70.963    -8.078    79.041    -0.000     0.000     0.000
  23      53.348    36.560   -89.908     0.000    -0.000    -0.000
  24      35.467    46.022   -81.489     0.000     4.757     0.001
  25     -11.795    79.768   -67.973     0.000     0.000     0.000
  26      17.395    54.531   -71.927     0.000    -0.000    -0.000
```

At Ba1, atom 25 of the table, the tensor's principal values are -9.49, -73.35 and 82.84 V/Å². As 1 V/Å² is 10²⁰ V/m², Vzz = 8.284×10²¹ V/m², and η = |-0.949 − (-7.335)|/8.284 = 0.77. Its coupling is C_Q = eQVzz/h = 0.02418 × (236) × (8.284) = 47.275 MHz.

| Site | Atoms | Vzz (10²¹ V/m²) | η |
| --- | --- | --- | --- |
| Ti1 | 1 | +0.650 ± 0.107 | 0.48 ± 0.02 |
| Ti2 | 2 | +0.543 ± 0.013 | 0.88 ± 0.08 |
| Ti3 | 1 | -2.380 ± 0.013 | 0.08 ± 0.01 |
| Ti4 | 2 | -0.680 ± 0.024 | 0.38 ± 0.02 |
| Ti5 | 1 | -1.524 ± 0.004 | 0.56 ± 0.02 |
| Ti6 | 1 | -0.782 ± 0.043 | 0.21 ± 0.10 |
| Ge1 | 2 | +8.168 ± 0.792 | 0.89 ± 0.04 |
| Ge2 | 1 | +4.456 ± 0.583 | 0.82 ± 0.05 |
| Ge3 | 2 | -11.103 ± 0.402 | 0.15 ± 0.02 |
| Ge4 | 2 | -7.627 ± 0.528 | 0.80 ± 0.08 |
| Ge5 | 2 | -5.762 ± 0.474 | 0.46 ± 0.03 |
| Ge6 | 1 | +9.245 ± 1.080 | 0.64 ± <0.01 |
| Ge7 | 1 | -8.975 ± 0.810 | 0.11 ± <0.01 |
| Ge8 | 2 | -8.987 ± 0.818 | 0.11 ± 0.02 |
| Ge9 | 1 | +6.987 ± 0.573 | 0.46 ± 0.06 |
| Ge10 | 1 | +9.018 ± 1.114 | 0.76 ± 0.03 |
| Ge11 | 1 | -9.823 ± 0.832 | 0.17 ± 0.02 |
| Ba1 | 1 | +8.284 ± 0.308 | 0.77 ± 0.07 |
| Ba2 | 1 | -7.492 ± 0.299 | 0.54 ± 0.02 |

| Site | Nucleus | C_Q (MHz) | Lines with no applied or hyperfine field (MHz) |
| --- | --- | --- | --- |
| Ti1 | ⁴⁹Ti | +3.88 ± 0.64 | 0.45, 0.51, 0.81 |
| Ti2 | ⁴⁹Ti | +3.24 ± 0.08 | 0.56, 0.43, 0.64 |
| Ti3 | ⁴⁹Ti | -14.21 ± 0.08 | 1.04, 2.02, 3.04 |
| Ti4 | ⁴⁹Ti | -4.06 ± 0.14 | 0.41, 0.55, 0.86 |
| Ti5 | ⁴⁹Ti | -9.10 ± 0.03 | 1.15, 1.19, 1.89 |
| Ti6 | ⁴⁹Ti | -4.67 ± 0.26 | 0.39, 0.65, 1.00 |
| Ge1 | ⁷³Ge | -38.7 ± 3.8 | 5.4, 3.7, 4.1, 6.0 |
| Ge2 | ⁷³Ge | -21.12 ± 2.76 | 2.81, 1.93, 2.30, 3.32 |
| Ge3 | ⁷³Ge | +52.6 ± 1.9 | 2.6, 4.3, 6.5, 8.8 |
| Ge4 | ⁷³Ge | +36.1 ± 2.5 | 4.7, 3.2, 4.0, 5.7 |
| Ge5 | ⁷³Ge | +27.31 ± 2.25 | 2.40, 2.11, 3.27, 4.47 |
| Ge6 | ⁷³Ge | -43.8 ± 5.1 | 4.9, 3.6, 5.0, 7.1 |
| Ge7 | ⁷³Ge | +42.5 ± 3.8 | 2.0, 3.5, 5.3, 7.1 |
| Ge8 | ⁷³Ge | +42.6 ± 3.9 | 2.0, 3.5, 5.3, 7.1 |
| Ge9 | ⁷³Ge | -33.1 ± 2.7 | 2.9, 2.6, 4.0, 5.4 |
| Ge10 | ⁷³Ge | -42.7 ± 5.3 | 5.4, 3.7, 4.7, 6.8 |
| Ge11 | ⁷³Ge | +46.6 ± 3.9 | 2.4, 3.8, 5.8, 7.7 |
| Ba1 | ¹³⁷Ba | +47.3 ± 1.8 | 25.9 |
| Ba2 | ¹³⁷Ba | -42.8 ± 1.7 | 22.4 |

## TiGe2, a competing phase

Within 0.02 Å its space group is Fddd, and its cell of 6 atoms has these vectors in Å, which fix x, y and z: a₁ = (2.5003, 4.2906, 0.0000); a₂ = (-2.5003, 4.2906, 0.0000); a₃ = (-2.5003, 0.0000, 4.3792). Each atom's number in VASP's tables for this cell (a supercell has its own), its site and its fractional coordinates are:

```
  1 Ti1   0.25000 0.25000 0.50000
  2 Ti1   0.50000 0.50000 0.00000
  3 Ge1   0.91740 0.91740 0.50000
  4 Ge1   0.83260 0.83260 0.00000
  5 Ge1   0.16740 0.16740 0.00000
  6 Ge1   0.58260 0.58260 0.50000
```

| Site | Atoms in the cell | Neighbours (within 1.2 times either atom's nearest, as they are or scaled by covalent radii, with no atom but hydrogen between; a cation among anions lists only those) |
| --- | --- | --- |
| Ti1 | 2 | 10 Ge at 2.62–2.88 Å; 4 Ti at 3.31 Å |
| Ge1 | 4 | 5 Ti at 2.62–2.88 Å; 5 Ge at 2.62–2.87 Å |

The main run is in r²SCAN, on a 11×11×10 mesh of k-points. Its settings, its last cycles and its gradients are:

```
ENCUT = 600
LASPH = True
EDIFF = 1.2e-06
ISMEAR = 0
SIGMA = 0.1
METAGGA = R2SCAN
LEFG = True

       N       E                     dE             d eps       ncg     rms          rms(c)
DAV:  12    -0.882268047555E+02   -0.92827E-05   -0.12852E-04 51584   0.124E-01    0.130E-02
DAV:  13    -0.882268054002E+02   -0.64475E-06   -0.18561E-05 32659   0.389E-02    0.694E-03
DAV:  14    -0.882268058056E+02   -0.40536E-06   -0.98863E-06 34832   0.338E-02
   1 F= -.88226806E+02 E0= -.88221916E+02  d E =-.978012E-02

Electric field gradients (V/A^2)
---------------------------------------------------------------------
 ion       V_xx      V_yy      V_zz      V_xy      V_xz      V_yz
---------------------------------------------------------------------
   1       4.086    12.356   -16.442     0.000     0.008    -0.000
   2       4.086    12.356   -16.442    -0.000     0.008    -0.000
   3      10.439    26.398   -36.836     0.000   -79.257     0.000
   4      10.439    26.398   -36.836    -0.000   -79.257     0.000
   5      10.439    26.398   -36.836     0.000    79.244     0.000
   6      10.439    26.398   -36.836     0.000    79.244    -0.000
```

For an error bar it is repeated in LAK, on a 11×11×10 mesh of k-points. Its settings, its last cycles and its gradients are:

```
ENCUT = 600
LASPH = True
EDIFF = 1.2e-06
ISMEAR = 0
SIGMA = 0.1
METAGGA = LAK
LEFG = True

       N       E                     dE             d eps       ncg     rms          rms(c)
DAV:  14     0.410158957885E+02    0.11026E-04   -0.52343E-07 22848   0.220E-02    0.235E-03
DAV:  15     0.410159094534E+02    0.13665E-04   -0.42132E-07 22841   0.168E-02    0.107E-03
DAV:  16     0.410159102476E+02    0.79418E-06   -0.37490E-07 22848   0.157E-02
   1 F= 0.41015910E+02 E0= 0.41020814E+02  d E =-.980849E-02

Electric field gradients (V/A^2)
---------------------------------------------------------------------
 ion       V_xx      V_yy      V_zz      V_xy      V_xz      V_yz
---------------------------------------------------------------------
   1       3.878    12.384   -16.262     0.000     0.010    -0.000
   2       3.878    12.384   -16.262     0.000     0.010    -0.000
   3      10.594    25.604   -36.198     0.000   -73.913    -0.000
   4      10.594    25.604   -36.198    -0.000   -73.913     0.000
   5      10.594    25.604   -36.198     0.000    73.899    -0.000
   6      10.594    25.604   -36.198     0.000    73.899    -0.000
```

At Ge1, atom 3 of the table, the tensor's principal values are 26.40, 69.50 and -95.90 V/Å². As 1 V/Å² is 10²⁰ V/m², Vzz = -9.590×10²¹ V/m², and η = |2.640 − (6.950)|/9.590 = 0.45. Its coupling is C_Q = eQVzz/h = 0.02418 × (-196) × (-9.590) = 45.449 MHz.

| Site | Atoms | Vzz (10²¹ V/m²) | η |
| --- | --- | --- | --- |
| Ti1 | 2 | -1.644 ± 0.018 | 0.50 ± 0.02 |
| Ge1 | 4 | -9.590 ± 0.558 | 0.45 ± 0.02 |

| Site | Nucleus | C_Q (MHz) | Lines with no applied or hyperfine field (MHz) |
| --- | --- | --- | --- |
| Ti1 | ⁴⁹Ti | -9.82 ± 0.11 | 1.16, 1.30, 2.05 |
| Ge1 | ⁷³Ge | +45.4 ± 2.6 | 3.9, 3.5, 5.5, 7.4 |

## BaGe2, a competing phase

Within 0.02 Å its space group is Pnma, and its cell of 24 atoms has these vectors in Å, which fix x, y and z: a₁ = (0.0000, -6.8160, 0.0000); a₂ = (-9.1077, 0.0000, 0.0000); a₃ = (0.0000, 0.0000, -11.6567). Each atom's number in VASP's tables for this cell (a supercell has its own), its site and its fractional coordinates are:

```
  1 Ge1   0.43597 0.69236 0.35200
  2 Ge1   0.93597 0.30764 0.64800
  3 Ge1   0.06403 0.19236 0.14800
  4 Ge1   0.56403 0.80764 0.85200
  5 Ge1   0.56403 0.30764 0.64800
  6 Ge1   0.06403 0.69236 0.35200
  7 Ge1   0.93597 0.80764 0.85200
  8 Ge1   0.43597 0.19236 0.14800
  9 Ge2   0.25000 0.42323 0.09074
 10 Ge2   0.75000 0.57677 0.90926
 11 Ge2   0.25000 0.92323 0.40926
 12 Ge2   0.75000 0.07677 0.59074
 13 Ge3   0.25000 0.19474 0.95993
 14 Ge3   0.75000 0.80526 0.04007
 15 Ge3   0.25000 0.69474 0.54007
 16 Ge3   0.75000 0.30526 0.45993
 17 Ba1   0.75000 0.65670 0.59424
 18 Ba1   0.25000 0.34330 0.40576
 19 Ba1   0.75000 0.15670 0.90576
 20 Ba1   0.25000 0.84330 0.09424
 21 Ba2   0.75000 0.48557 0.19206
 22 Ba2   0.25000 0.51443 0.80794
 23 Ba2   0.75000 0.98557 0.30794
 24 Ba2   0.25000 0.01443 0.69206
```

| Site | Atoms in the cell | Neighbours (within 1.2 times either atom's nearest, as they are or scaled by covalent radii, with no atom but hydrogen between; a cation among anions lists only those) |
| --- | --- | --- |
| Ge1 | 8 | 3 Ge at 2.53–2.54 Å; 5 Ba at 3.41–3.56 Å |
| Ge2 | 4 | 3 Ge at 2.54–2.58 Å; 5 Ba at 3.40–3.83 Å |
| Ge3 | 4 | 3 Ge at 2.53–2.58 Å; 5 Ba at 3.41–3.56 Å |
| Ba1 | 4 | 11 Ge at 3.48–3.83 Å; 3 Ba at 4.42–4.48 Å; 4 Ba at 4.85–4.96 Å |
| Ba2 | 4 | 9 Ge at 3.40–3.65 Å; 7 Ba at 4.42–4.85 Å |

The main run is in r²SCAN, on a 4×3×2 mesh of k-points. Its settings, its last cycles and its gradients are:

```
ENCUT = 600
LASPH = True
EDIFF = 4.8e-06
ISMEAR = 0
SIGMA = 0.03
METAGGA = R2SCAN
LEFG = True

       N       E                     dE             d eps       ncg     rms          rms(c)
DAV:   8    -0.459274417379E+03    0.32895E-04   -0.68949E-04  6080   0.362E-01    0.134E-01
DAV:   9    -0.459274424062E+03   -0.66835E-05   -0.23760E-04  6136   0.989E-02    0.149E-01
DAV:  10    -0.459274421314E+03    0.27485E-05   -0.72424E-06  2648   0.199E-02
   1 F= -.45927442E+03 E0= -.45927442E+03  d E =-.924012E-17

Electric field gradients (V/A^2)
---------------------------------------------------------------------
 ion       V_xx      V_yy      V_zz      V_xy      V_xz      V_yz
---------------------------------------------------------------------
   1     -18.399    10.490     7.909    -5.931     4.447     0.591
   2     -18.399    10.490     7.909     5.931     4.447    -0.591
   3     -18.399    10.490     7.909     5.931    -4.447     0.591
   4     -18.399    10.490     7.909    -5.931    -4.447    -0.591
   5     -18.399    10.490     7.909    -5.931     4.447     0.591
   6     -18.399    10.490     7.909     5.931     4.447    -0.591
   7     -18.399    10.490     7.909     5.931    -4.447     0.591
   8     -18.399    10.490     7.909    -5.931    -4.447    -0.591
   9     -12.025    12.923    -0.899     0.000    19.897    -0.000
  10     -12.025    12.923    -0.899    -0.000    19.897     0.000
  11     -12.025    12.923    -0.899    -0.000   -19.897     0.000
  12     -12.025    12.923    -0.899     0.000   -19.897    -0.000
  13     -32.279    17.613    14.666     0.000    12.710     0.000
  14     -32.279    17.613    14.666     0.000    12.710     0.000
  15     -32.279    17.613    14.666     0.000   -12.710     0.000
  16     -32.279    17.613    14.666     0.000   -12.710     0.000
  17      12.493   -11.653    -0.840     0.000   -27.930    -0.000
  18      12.493   -11.653    -0.840    -0.000   -27.930    -0.000
  19      12.493   -11.653    -0.840     0.000    27.930     0.000
  20      12.493   -11.653    -0.840     0.000    27.930    -0.000
  21      -3.368    -7.362    10.730     0.000    21.290     0.000
  22      -3.368    -7.362    10.730    -0.000    21.290     0.000
  23      -3.368    -7.362    10.730     0.000   -21.290    -0.000
  24      -3.368    -7.362    10.730    -0.000   -21.290     0.000
```

For an error bar it is repeated in LAK, on a 4×3×2 mesh of k-points. Its settings, its last cycles and its gradients are:

```
ENCUT = 600
LASPH = True
EDIFF = 4.8e-06
ISMEAR = 0
SIGMA = 0.03
METAGGA = LAK
LEFG = True

       N       E                     dE             d eps       ncg     rms          rms(c)
DAV:  24     0.471744100657E+03    0.48520E-05   -0.24757E-06  2376   0.200E-02    0.504E-03
DAV:  25     0.471744132148E+03    0.31491E-04   -0.16787E-06  2360   0.201E-02    0.313E-03
DAV:  26     0.471744130220E+03   -0.19282E-05   -0.11059E-06  2352   0.180E-02
   1 F= 0.47174413E+03 E0= 0.47174413E+03  d E =-.137051E-12

Electric field gradients (V/A^2)
---------------------------------------------------------------------
 ion       V_xx      V_yy      V_zz      V_xy      V_xz      V_yz
---------------------------------------------------------------------
   1     -14.666     4.687     9.980    -1.808     1.214     6.520
   2     -14.666     4.687     9.980     1.808     1.214    -6.520
   3     -14.666     4.687     9.980     1.808    -1.214     6.520
   4     -14.666     4.687     9.980    -1.808    -1.214    -6.520
   5     -14.666     4.687     9.980    -1.808     1.214     6.520
   6     -14.666     4.687     9.980     1.808     1.214    -6.520
   7     -14.666     4.687     9.980     1.808    -1.214     6.520
   8     -14.666     4.687     9.980    -1.808    -1.214    -6.520
   9     -23.118    17.155     5.963    -0.000    22.002    -0.000
  10     -23.118    17.155     5.963     0.000    22.002    -0.000
  11     -23.118    17.155     5.963    -0.000   -22.002     0.000
  12     -23.118    17.155     5.963    -0.000   -22.002    -0.000
  13     -29.203    23.073     6.130     0.000     9.177    -0.000
  14     -29.203    23.073     6.130     0.000     9.177    -0.000
  15     -29.203    23.073     6.130     0.000    -9.177     0.000
  16     -29.203    23.073     6.130     0.000    -9.177     0.000
  17      12.935   -11.525    -1.410     0.000   -28.872    -0.000
  18      12.935   -11.525    -1.410     0.000   -28.872    -0.000
  19      12.935   -11.525    -1.410     0.000    28.872     0.000
  20      12.935   -11.525    -1.410    -0.000    28.872     0.000
  21      -4.547    -5.903    10.450     0.000    20.978     0.000
  22      -4.547    -5.903    10.450     0.000    20.978     0.000
  23      -4.547    -5.903    10.450     0.000   -20.978    -0.000
  24      -4.547    -5.903    10.450    -0.000   -20.978     0.000
```

At Ba1, atom 17 of the table, the tensor's principal values are -11.65, -22.89 and 34.54 V/Å². As 1 V/Å² is 10²⁰ V/m², Vzz = 3.454×10²¹ V/m², and η = |-1.165 − (-2.289)|/3.454 = 0.33. Its coupling is C_Q = eQVzz/h = 0.02418 × (236) × (3.454) = 19.711 MHz.

| Site | Atoms | Vzz (10²¹ V/m²) | η |
| --- | --- | --- | --- |
| Ge1 | 8 | -2.028 ± 0.530 | 0.15 ± 0.77 |
| Ge2 | 4 | -2.712 ± 0.783 | 0.05 ± 0.03 |
| Ge3 | 4 | -3.550 ± 0.405 | 0.01 ± 0.46 |
| Ba1 | 4 | +3.454 ± 0.097 | 0.33 ± 0.03 |
| Ba2 | 4 | +2.611 ± 0.088 | 0.44 ± 0.10 |

| Site | Nucleus | C_Q (MHz) | Lines with no applied or hyperfine field (MHz) |
| --- | --- | --- | --- |
| Ge1 | ⁷³Ge | +9.61 ± 2.51 | 0.48, 0.78, 1.20, 1.60 |
| Ge2 | ⁷³Ge | +12.85 ± 3.71 | 0.55, 1.07, 1.61, 2.14 |
| Ge3 | ⁷³Ge | +16.82 ± 1.92 | 0.70, 1.40, 2.10, 2.80 |
| Ba1 | ¹³⁷Ba | +19.71 ± 0.55 | 10.03 |
| Ba2 | ¹³⁷Ba | +14.90 ± 0.50 | 7.68 |

## Ti5Ge4, a competing phase

Within 0.02 Å its space group is Pnma, and its cell of 36 atoms has these vectors in Å, which fix x, y and z: a₁ = (-6.6346, 0.0000, 0.0000); a₂ = (0.0000, 0.0000, -6.7391); a₃ = (0.0000, -12.7575, 0.0000). Each atom's number in VASP's tables for this cell (a supercell has its own), its site and its fractional coordinates are:

```
  1 Ti1   0.67378 0.00349 0.75000
  2 Ti1   0.17378 0.49651 0.75000
  3 Ti1   0.32622 0.99651 0.25000
  4 Ti1   0.82622 0.50349 0.25000
  5 Ti2   0.85080 0.33391 0.87436
  6 Ti2   0.35080 0.16610 0.62564
  7 Ti2   0.14920 0.66610 0.37436
  8 Ti2   0.64920 0.83391 0.12564
  9 Ti2   0.14920 0.66610 0.12564
 10 Ti2   0.64920 0.83391 0.37436
 11 Ti2   0.85080 0.33391 0.62564
 12 Ti2   0.35080 0.16610 0.87436
 13 Ti3   0.01428 0.82176 0.90615
 14 Ti3   0.51428 0.67824 0.59385
 15 Ti3   0.98572 0.17824 0.40615
 16 Ti3   0.48572 0.32176 0.09385
 17 Ti3   0.98572 0.17824 0.09385
 18 Ti3   0.48572 0.32176 0.40615
 19 Ti3   0.01428 0.82176 0.59385
 20 Ti3   0.51428 0.67824 0.90615
 21 Ge1   0.81758 0.65147 0.75000
 22 Ge1   0.31758 0.84853 0.75000
 23 Ge1   0.18242 0.34853 0.25000
 24 Ge1   0.68242 0.15147 0.25000
 25 Ge2   0.04672 0.11114 0.75000
 26 Ge2   0.54672 0.38886 0.75000
 27 Ge2   0.95328 0.88886 0.25000
 28 Ge2   0.45328 0.61114 0.25000
 29 Ge3   0.80689 0.53701 0.03966
 30 Ge3   0.30689 0.96299 0.46034
 31 Ge3   0.19311 0.46299 0.53966
 32 Ge3   0.69311 0.03701 0.96034
 33 Ge3   0.19311 0.46299 0.96034
 34 Ge3   0.69311 0.03701 0.53966
 35 Ge3   0.80689 0.53701 0.46034
 36 Ge3   0.30689 0.96299 0.03966
```

| Site | Atoms in the cell | Neighbours (within 1.2 times either atom's nearest, as they are or scaled by covalent radii, with no atom but hydrogen between; a cation among anions lists only those) |
| --- | --- | --- |
| Ti1 | 4 | 6 Ge at 2.56–2.73 Å; 8 Ti at 2.88–3.25 Å |
| Ti2 | 8 | 6 Ge at 2.51–2.67 Å; 6 Ti at 2.88–3.49 Å |
| Ti3 | 8 | 7 Ge at 2.64–2.91 Å; 8 Ti at 3.12–3.49 Å |
| Ge1 | 4 | 1 Ge at 2.52 Å; 8 Ti at 2.56–2.84 Å |
| Ge2 | 4 | 1 Ge at 2.52 Å; 8 Ti at 2.54–2.80 Å |
| Ge3 | 8 | 8 Ti at 2.51–2.91 Å; 1 Ge at 2.80 Å |

Further known sources of error: the mesh of k-points or wave vectors; the PAW files or their frozen cores.
